# A search for the first reaction for F3-1: Np5Ge4F28

Its self-consistent runs, the preliminary ones and those for corrections included. Energies and band edges depend on the program, functional, cutoff and k-points. VASP's pressures are less well converged than its energies
| Program | Functional | Cutoff (eV) | Cell | Å³/atom | k-points | Energy (eV) | Pressure (GPa) | Largest force (eV/Å) |
| --- | --- | --- | --- | --- | --- | --- | --- | --- |
| VASP | r2scan+rvv10 (spin) | 500 | Ge2F8 | 12.204 | 14 | −74.95175 |  | 0.1596 |
| VASP | r2scan+rvv10 | 600 | Ge2F8 | 11.537 | 12 | −74.97482 | −0.029 | 0.0023 |
| VASP | r2scan+rvv10 | 600 | Ge2F8 | 11.537 | 42 | −74.97570 | −0.056 | 0.0019 |
| VASP | r2scan+rvv10 (spin) | 500 | Ge6F16 | 14.131 | 8 | −178.61579 |  | 0.1537 |
| VASP | r2scan+rvv10 | 600 | Ge6F16 | 13.149 | 6 | −178.71531 | 0.048 | 0.0163 |
| VASP | r2scan+rvv10 | 600 | Ge6F16 | 13.149 | 26 | −178.71781 | −0.324 | 0.0198 |
| VASP | r2scan+rvv10 (spin) | 500 | Np6F18 | 13.088 | 6 | −649.05133 |  | 0.1316 |
| VASP | r2scan+rvv10 (spin) | 600 | Np6F18 | 13.031 | 6 | −649.11393 | −0.005 | 0.0049 |
| VASP | r2scan+rvv10 (spin) | 500 | Np6F18 | 13.031 | 6 | −649.17221 |  | 0.0657 |
| VASP | r2scan+rvv10 (spin) | 500 | Np6F18 | 13.031 | 6 | −649.18187 |  | 0.0710 |
| VASP | r2scan+rvv10 (spin) | 500 | Np6F18 | 13.031 | 8 | −649.17396 |  | 0.0768 |
| VASP | r2scan+rvv10 (spin) | 600 | Np6F18 | 13.031 | 15 | −649.11639 | 0.001 | 0.0046 |
| VASP | r2scan+rvv10 (spin) | 500 | Np6F18 | 13.099 | 6 | −649.10021 |  | 0.1054 |
| VASP | r2scan+rvv10 (spin) | 600 | Np6F18 | 13.109 | 6 | −649.09979 | −0.020 | 0.0151 |
| VASP | r2scan+rvv10 (spin) | 500 | Np6F18 | 13.109 | 6 | −649.12852 |  | 0.0106 |
| VASP | r2scan+rvv10 (spin) | 500 | Np6F18 | 13.109 | 6 | −649.13871 |  | 0.0110 |
| VASP | r2scan+rvv10 (spin) | 500 | Np6F18 | 13.109 | 8 | −649.13162 |  | 0.0191 |
| VASP | r2scan+rvv10 (spin) | 600 | Np6F18 | 13.109 | 17 | −649.10317 | −0.016 | 0.0150 |
| VASP | r2scan+rvv10 (spin) | 500 | Ge1F4 | 15.865 | 8 | −37.29475 |  | 0.1978 |
| VASP | r2scan+rvv10 | 600 | Ge1F4 | 14.602 | 7 | −37.30974 | −0.041 | 0.0002 |
| VASP | r2scan+rvv10 | 600 | Ge1F4 | 14.602 | 20 | −37.30936 | −0.008 | 0.0012 |
| VASP | r2scan+rvv10 (spin) | 500 | Cu8Ge1 | 11.859 | 9 | −97.74714 |  | 0.0412 |
| VASP | r2scan+rvv10 | 600 | Cu8Ge1 | 11.696 | 15 | −97.66627 | 0.084 | 0.0004 |
| VASP | r2scan+rvv10 (spin) | 500 | Cu8Ge1 | 11.696 | 42 | −97.85743 |  | 0.0258 |
| VASP | r2scan+rvv10 | 500 | Cu8Ge1 | 11.696 | 42 | −97.85743 |  | 0.0247 |
| VASP | r2scan+rvv10 | 600 | Cu8Ge1 | 11.696 | 78 | −97.82238 | 1.434 | 0.0228 |
| VASP | r2scan+rvv10 (spin) | 500 | Cu1Ge1F6 | 11.691 | 26 | −59.76286 |  | 0.0711 |
| VASP | r2scan+rvv10 (spin) | 600 | Cu1Ge1F6 | 11.256 | 26 | −59.76930 | −0.000 | 0.0094 |
| VASP | r2scan+rvv10 | 500 | Cu1Ge1F6 | 11.256 | 26 | −59.07061 |  | 0.0482 |
| VASP | r2scan+rvv10 (spin) | 500 | Cu1Ge1F6 | 11.256 | 26 | −59.78078 |  | 0.0218 |
| VASP | r2scan+rvv10 (spin) | 500 | Cu2Ge2F12 | 11.256 | 20 | −119.57119 |  | 0.0137 |
| VASP | r2scan+rvv10 (spin) | 500 | Cu1Ge1F6 | 11.256 | 36 | −59.78056 |  | 0.0218 |
| VASP | r2scan+rvv10 (spin) | 500 | Cu2Ge2F12 | 11.256 | 14 | −119.56910 |  | 0.0201 |
| VASP | r2scan+rvv10 (spin) | 500 | Cu1Ge1F6 | 11.256 | 26 | −59.78005 |  | 0.0223 |
| VASP | r2scan+rvv10 (spin) | 600 | Cu1Ge1F6 | 11.256 | 122 | −59.76988 | 0.004 | 0.0095 |
| VASP | r2scan+rvv10 (spin) | 500 | Cu7Ge1 | 11.949 | 8 | −87.18604 |  | 0.0000 |
| VASP | r2scan+rvv10 | 600 | Cu7Ge1 | 11.688 | 10 | −87.15520 | 0.281 | 0.0000 |
| VASP | r2scan+rvv10 (spin) | 500 | Cu7Ge1 | 11.688 | 20 | −87.26000 |  | 0.0000 |
| VASP | r2scan+rvv10 | 500 | Cu7Ge1 | 11.688 | 20 | −87.26000 |  | 0.0000 |
| VASP | r2scan+rvv10 | 600 | Cu7Ge1 | 11.688 | 29 | −87.27087 | 0.197 | 0.0000 |
